# Searches of neighbouring compositions: TbPrHf2F14

DFT here is VASP in r²SCAN+rVV10. “The potential” is a learned interatomic potential.

TbPrF6, as DFT relaxed it:
Pmn21; a 7.038, b 13.269, c 4.375, α 90.0, β 90.0, γ 90.0
Tb 2a 0.500 0.944 0.948
Tb 2a 0.500 0.184 0.570
Pr 2a 0.000 0.301 0.051
Pr 2a 0.500 0.438 0.918
F 4b 0.681 0.283 0.885
F 4b 0.814 0.958 0.132
F 4b 0.186 0.199 0.399
F 2a 0.500 0.355 0.414
F 2a 0.000 0.888 0.595
F 2a 0.000 0.123 0.930
F 4b 0.818 0.458 0.073
F 2a 0.000 0.381 0.552
Tb has 9 F at 2.29–2.49 Å; Pr has 9 F at 2.36–2.47 Å.

The relaxation of TbPrF6 on the coarser k-mesh, printed by the script:
step   energy/eV  volume/Å³  force/(eV/Å)  pressure/GPa  cycles
   1  -452.70538     408.88        0.2232         0.157       9
   2  -452.75005    408.602        0.0114         0.021      12

VASP's OSZICAR for TbPrF6, on the final 5×4×2 k-mesh:
       N       E                     dE             d eps       ncg     rms          rms(c)
DAV:   1    -0.452805183021E+03   -0.45281E+03   -0.55604E+00  7564   0.150E+01    0.317E+00
DAV:   2    -0.452759070312E+03    0.46113E-01   -0.67344E-01  9624   0.434E+00    0.158E+00
DAV:   3    -0.452751417858E+03    0.76525E-02   -0.81203E-02  9304   0.141E+00    0.975E-01
DAV:   4    -0.452751139012E+03    0.27885E-03   -0.22638E-02  9040   0.103E+00    0.283E-01
DAV:   5    -0.452750623472E+03    0.51554E-03   -0.43764E-03  9784   0.342E-01    0.620E-02
DAV:   6    -0.452750673298E+03   -0.49826E-04   -0.54256E-04  9800   0.104E-01    0.596E-02
DAV:   7    -0.452750727665E+03   -0.54367E-04   -0.48645E-05  7176   0.453E-02    0.107E-02
DAV:   8    -0.452750719978E+03    0.76868E-05   -0.14211E-05  5088   0.182E-02
   1 F= -.45275072E+03 E0= -.45275072E+03  d E =-.304173E-12

TbHf3F15, as DFT relaxed it:
R3m; a 12.095, b 12.095, c 5.984, α 90.0, β 90.0, γ 120.0
Tb 3a 0.000 0.000 0.491
Hf 9b 0.287 0.143 0.997
F 18c 0.373 0.415 0.564
F 9b 0.113 0.225 0.478
F 9b 0.261 0.521 0.881
F 9b 0.255 0.510 0.415
Tb has 9 F at 2.25–2.36 Å; Hf has 7 F at 1.97–2.12 Å.

The relaxation of TbHf3F15 on the coarser k-mesh, printed by the script:
step   energy/eV  volume/Å³  force/(eV/Å)  pressure/GPa  cycles
   1  -295.57292    255.161        0.1592        -0.697       9
   2  -295.58381    252.728         0.008         0.015       9

VASP's OSZICAR for TbHf3F15, on the final 5×4×4 k-mesh:
       N       E                     dE             d eps       ncg     rms          rms(c)
DAV:   1    -0.295777101201E+03   -0.29578E+03   -0.59831E+00  6071   0.142E+01    0.659E+01
DAV:   2    -0.295594213405E+03    0.18289E+00   -0.56869E-01  7392   0.641E+00    0.434E+01
DAV:   3    -0.295594486329E+03   -0.27292E-03   -0.18008E-01  7024   0.228E+00    0.432E+00
DAV:   4    -0.295583465862E+03    0.11020E-01   -0.45594E-02  7560   0.182E+00    0.437E-01
DAV:   5    -0.295583393622E+03    0.72240E-04   -0.38316E-03  7104   0.417E-01    0.721E-01
DAV:   6    -0.295583363077E+03    0.30545E-04   -0.24358E-04  7400   0.160E-01    0.118E-01
DAV:   7    -0.295583355720E+03    0.73566E-05   -0.13247E-05  4704   0.297E-02    0.592E-02
DAV:   8    -0.295583354607E+03    0.11135E-05   -0.56274E-06  3744   0.347E-02
   1 F= -.29558335E+03 E0= -.29558335E+03  d E =-.114998E-55

TbPrHfF10, as DFT relaxed it:
P1; a 5.543, b 8.015, c 8.210, α 111.3, β 100.1, γ 97.6
Tb 0.460 0.941 0.741
Tb 0.675 0.080 0.313
Pr 0.740 0.621 0.385
Pr 0.965 0.737 0.970
Hf 0.264 0.394 0.642
Hf 0.149 0.288 0.035
F 0.817 0.159 0.857
F 0.306 0.902 0.200
F 0.371 0.504 0.473
F 0.913 0.419 0.505
F 0.601 0.907 0.491
F 0.938 0.482 0.140
F 0.488 0.227 0.529
F 0.066 0.434 0.846
F 0.749 0.756 0.702
F 0.497 0.269 0.189
F 0.019 0.199 0.210
F 0.252 0.679 0.767
F 0.650 0.934 0.005
F 0.171 0.005 0.929
F 0.586 0.515 0.833
F 0.390 0.537 0.137
F 0.028 0.145 0.527
F 0.342 0.225 0.823
F 0.128 0.810 0.524
F 0.817 0.816 0.231
Tb has 8 F at 2.15–2.44 Å; Pr has 8 or 9 F at 2.27–2.70 Å; Hf has 8 F at 2.01–2.37 Å.

The relaxation of TbPrHfF10 on the coarser k-mesh, printed by the script:
step   energy/eV  volume/Å³  force/(eV/Å)  pressure/GPa  cycles
   1  -384.94366    328.946        0.5405        -0.032       8
   2   -384.9829    326.994        0.0208         0.036      11

VASP's OSZICAR for TbPrHfF10, on the final 5×3×3 k-mesh:
       N       E                     dE             d eps       ncg     rms          rms(c)
DAV:   1    -0.385110606579E+03   -0.38511E+03   -0.63103E+00  7876   0.143E+01    0.531E+01
DAV:   2    -0.384993682461E+03    0.11692E+00   -0.68936E-01  9356   0.580E+00    0.339E+01
DAV:   3    -0.384992783641E+03    0.89882E-03   -0.18159E-01  9532   0.238E+00    0.133E+00
DAV:   4    -0.384983378962E+03    0.94047E-02   -0.65123E-02  9172   0.181E+00    0.384E-01
DAV:   5    -0.384983076950E+03    0.30201E-03   -0.43381E-03  9204   0.460E-01    0.449E-01
DAV:   6    -0.384983084341E+03   -0.73906E-05   -0.32315E-04 10764   0.121E-01    0.423E-02
DAV:   7    -0.384983084961E+03   -0.62096E-06   -0.26265E-05  6540   0.360E-02
   1 F= -.38498308E+03 E0= -.38498308E+03  d E =-.208825E-15

PrHf2F11, as DFT relaxed it:
Ibam; a 7.719, b 10.012, c 10.948, α 90.0, β 90.0, γ 90.0
Pr 4a 0.000 0.000 0.250
Hf 8j 0.132 0.680 0.500
F 16k 0.764 0.075 0.128
F 4d 0.500 0.000 0.000
F 8j 0.369 0.781 0.500
F 16k 0.103 0.812 0.637
Pr has 8 F at 2.38 Å; Hf has 7 F at 2.02–2.09 Å.

The relaxation of PrHf2F11 on the coarser k-mesh, printed by the script:
step   energy/eV  volume/Å³  force/(eV/Å)  pressure/GPa  cycles
   1  -428.03554    427.354         0.133        -0.859       9
   2  -428.05262    423.084        0.0149         0.087      10

VASP's OSZICAR for PrHf2F11, on the final 4×3×3 k-mesh:
       N       E                     dE             d eps       ncg     rms          rms(c)
DAV:   1    -0.428304990476E+03   -0.42830E+03   -0.88590E+00  5344   0.142E+01    0.789E+01
DAV:   2    -0.428070961028E+03    0.23403E+00   -0.86492E-01  6248   0.624E+00    0.502E+01
DAV:   3    -0.428064457591E+03    0.65034E-02   -0.22317E-01  6144   0.193E+00    0.155E+00
DAV:   4    -0.428054693836E+03    0.97638E-02   -0.53082E-02  6296   0.157E+00    0.113E+00
DAV:   5    -0.428054253719E+03    0.44012E-03   -0.47261E-03  6168   0.420E-01    0.117E+00
DAV:   6    -0.428054215801E+03    0.37918E-04   -0.30437E-04  6848   0.111E-01    0.307E-01
DAV:   7    -0.428054173945E+03    0.41855E-04   -0.13153E-05  3528   0.314E-02    0.197E-01
DAV:   8    -0.428054176875E+03   -0.29292E-05   -0.56701E-06  3104   0.190E-02
   1 F= -.42805418E+03 E0= -.42805418E+03  d E =-.695447E-14

PrHf3F15, as DFT relaxed it:
R3m; a 12.229, b 12.229, c 6.110, α 90.0, β 90.0, γ 120.0
Pr 3a 0.000 0.000 0.495
Hf 9b 0.855 0.145 0.002
F 18c 0.586 0.959 0.562
F 9b 0.772 0.886 0.477
F 9b 0.480 0.740 0.872
F 9b 0.496 0.748 0.423
Pr has 9 F at 2.35–2.42 Å; Hf has 7 F at 1.96–2.16 Å.

The relaxation of PrHf3F15 on the coarser k-mesh, printed by the script:
step   energy/eV  volume/Å³  force/(eV/Å)  pressure/GPa  cycles
   1  -293.17728    270.904        0.1838        -1.709       8
   2  -293.23374    263.741        0.0538         0.084      10
   3  -293.23506    263.749        0.0169        -0.057      11

VASP's OSZICAR for PrHf3F15, on the final 5×4×4 k-mesh:
       N       E                     dE             d eps       ncg     rms          rms(c)
DAV:   1    -0.293415205571E+03   -0.29342E+03   -0.60172E+00  6144   0.141E+01    0.685E+01
DAV:   2    -0.293248065439E+03    0.16714E+00   -0.55080E-01  7576   0.613E+00    0.442E+01
DAV:   3    -0.293242085196E+03    0.59802E-02   -0.14465E-01  7312   0.186E+00    0.267E+00
DAV:   4    -0.293235205231E+03    0.68800E-02   -0.29562E-02  7424   0.144E+00    0.627E-01
DAV:   5    -0.293235043356E+03    0.16188E-03   -0.26953E-03  7184   0.361E-01    0.835E-01
DAV:   6    -0.293235019504E+03    0.23852E-04   -0.14617E-04  8208   0.100E-01    0.231E-01
DAV:   7    -0.293235009357E+03    0.10146E-04   -0.52537E-06  4208   0.237E-02    0.840E-02
DAV:   8    -0.293235010599E+03   -0.12416E-05   -0.29690E-06  3312   0.197E-02
   1 F= -.29323501E+03 E0= -.29323501E+03  d E =-.150422E-47

HfF4, as DFT relaxed it:
P21/c; a 5.517, b 5.539, c 7.885, α 90.0, β 106.6, γ 90.0
Hf 4e 0.788 0.330 0.329
F 4e 0.142 0.341 0.524
F 4e 0.001 0.537 0.206
F 4e 0.476 0.536 0.231
F 4e 0.681 0.247 0.548
Hf has 8 F at 2.02–2.17 Å.

The relaxation of HfF4 on the coarser k-mesh, printed by the script:
step   energy/eV  volume/Å³  force/(eV/Å)  pressure/GPa  cycles
   1  -317.74361      236.2        0.0603        -2.578      10
   2  -317.78347    231.142        0.0231         0.034      10
   3  -317.78389     230.84        0.0048        -0.025      11

VASP's OSZICAR for HfF4, on the final 5×4×3 k-mesh:
       N       E                     dE             d eps       ncg     rms          rms(c)
DAV:   1    -0.317996164697E+03   -0.31800E+03   -0.67435E+00  6606   0.145E+01    0.751E+01
DAV:   2    -0.317800518839E+03    0.19565E+00   -0.50854E-01  7560   0.598E+00    0.497E+01
DAV:   3    -0.317795173390E+03    0.53454E-02   -0.18081E-01  7320   0.185E+00    0.603E+00
DAV:   4    -0.317784487412E+03    0.10686E-01   -0.35817E-02  7424   0.144E+00    0.435E-01
DAV:   5    -0.317784286945E+03    0.20047E-03   -0.33362E-03  7584   0.383E-01    0.748E-01
DAV:   6    -0.317784247588E+03    0.39358E-04   -0.15994E-04  7728   0.102E-01    0.256E-01
DAV:   7    -0.317784224195E+03    0.23393E-04   -0.40169E-06  4080   0.203E-02    0.194E-01
DAV:   8    -0.317784230242E+03   -0.60471E-05   -0.17881E-06  3256   0.141E-02    0.997E-02
DAV:   9    -0.317784226335E+03    0.39069E-05   -0.57309E-07  3208   0.756E-03
   1 F= -.31778423E+03 E0= -.31778423E+03  d E =-.902128E-38

The lowest states of the two searches for TbHfF7, in the potential:
group  atoms  Å³/atom  meV/atom
P21       18    15.46       0.0
P21       18    15.46       0.0
C2        54    13.83       4.1
C2        18    14.23       5.1
C2        18    14.23       5.1
C2        18    14.34       5.4
Ama2      18    14.34       5.4
P-1       18    13.61       5.4
P-1       18    13.61       5.4
C2/c      18    13.81       6.0
C2/c      18    13.81       6.0
P-1       54    14.12       6.5

The lowest of them:
P21; a 6.059, b 5.736, c 8.210, α 90.0, β 102.8, γ 90.0
Tb 2a 0.845 0.801 0.813
Hf 2a 0.687 0.792 0.275
F 2a 0.049 0.609 0.023
F 2a 0.556 0.055 0.732
F 2a 0.559 0.532 0.744
F 2a 0.064 0.525 0.710
F 2a 0.736 0.800 0.523
F 2a 0.639 0.789 0.027
F 2a 0.102 0.021 0.709
Tb has 8 F at 2.19–2.37 Å; Hf has 6 F at 1.99–2.01 Å.

The lowest states of the two searches for PrHfF7, in the potential:
group  atoms  Å³/atom  meV/atom
P21/m     18    12.47       0.0
P21/m     18    12.47       0.0
P21       18    16.45       5.1
P21       18    16.45       5.1
P-1       18    12.49       7.0
P-1       18    12.55       7.0
P21       18    12.72       8.8
P-1       18    14.41      10.2
P-1       18    14.41      10.2
P-1       18    12.59      11.6
P-1       18    16.11      12.6
P21       18    13.13      12.7

The lowest of them:
P21/m; a 4.791, b 7.121, c 6.594, α 90.0, β 93.6, γ 90.0
Pr 2e 0.963 0.750 0.183
Hf 2e 0.476 0.250 0.287
F 4f 0.183 0.073 0.129
F 4f 0.695 0.487 0.285
F 2e 0.600 0.250 0.990
F 2e 0.154 0.250 0.465
F 2e 0.339 0.750 0.423
Pr has 9 F at 2.32–2.56 Å; Hf has 7 F at 1.99–2.11 Å.

The lowest states of the two searches for TbHf2F11, in the potential:
group  atoms  Å³/atom  meV/atom
Ibam      28    14.39       0.0
Ibam      28    14.39       0.0
P-1       28    13.64       2.9
P-1       28    13.62       2.9
C2/m      28    13.96       3.7
Cc        28    14.04      17.5
Cm        28    13.78      17.7
P1        28    13.39      18.8
P1        28    13.39      18.8
P-1       28    15.09      19.3
P-1       28    13.57      19.9
P1        28    13.84      22.1

The lowest of them:
Ibam; a 7.685, b 9.882, c 10.608, α 90.0, β 90.0, γ 90.0
Tb 4b 0.500 0.000 0.750
Hf 8j 0.636 0.681 0.000
F 16k 0.268 0.075 0.632
F 4c 0.000 0.000 0.500
F 8j 0.871 0.782 0.000
F 16k 0.601 0.818 0.140
Tb has 8 F at 2.29–2.30 Å; Hf has 7 F at 2.02–2.07 Å.

The lowest states of the two searches for PrHf2F11, in the potential:
group  atoms  Å³/atom  meV/atom
Ibam      28    15.03       0.0
Ibam      28    15.03       0.0
P-1       28    14.06       4.4
P-1       28    14.05       4.4
P1        28    13.95      13.9
P1        28    13.95      13.9
P-1       28    13.41      16.0
P1        28    14.37      16.9
P1        28    14.37      16.9
Cc        28    14.45      20.5
P1        28    12.91      20.8
P2        14    13.70      21.4

The lowest of them:
Ibam; a 7.718, b 9.997, c 10.905, α 90.0, β 90.0, γ 90.0
Pr 4b 0.500 0.000 0.250
Hf 8j 0.633 0.681 0.500
F 16k 0.263 0.076 0.129
F 4c 0.000 0.000 0.000
F 8j 0.869 0.781 0.500
F 16k 0.602 0.814 0.637
Pr has 8 F at 2.36–2.38 Å; Hf has 7 F at 2.02–2.08 Å.

The lowest states of the two searches for PrHf3F15, in the potential:
group  atoms  Å³/atom  meV/atom
R3m       19    13.88       0.0
R3m       19    13.88       0.0
P1        38    12.85       1.9
P1        38    13.20       2.0
P1        38    12.45       2.1
P1        38    13.21       2.1
P1        38    12.58       2.2
P1        19    13.50       4.3
P1        19    13.63       6.9
Cm        19    13.73       8.1
P-1       38    13.53       8.3
Pm        38    13.64      11.4

The lowest of them:
R3m; a 12.227, b 12.227, c 6.111, α 90.0, β 90.0, γ 120.0
Pr 3a 0.000 0.000 0.604
Hf 9b 0.144 0.856 0.098
F 9b 0.074 0.147 0.890
F 9b 0.080 0.920 0.341
F 18c 0.291 0.039 0.207
F 9b 0.219 0.781 0.286
Pr has 9 F at 2.33–2.41 Å; Hf has 7 F at 1.96–2.16 Å.

The lowest states of the two searches for TbHf3F15, in the potential:
group  atoms  Å³/atom  meV/atom
R3m       19    13.43       0.0
R3m       19    13.43       0.0
R-3c      38    13.25       0.4
P1        38    12.77       3.0
P-1       38    12.62       4.1
C2        38    12.63       4.6
P1        38    12.64       4.7
P1        38    12.68       5.9
P-1       38    12.68       6.4
P-1       38    12.58       7.5
P1        38    12.69       8.2
P1        38    12.70       9.1

The lowest of them:
R3m; a 12.122, b 12.122, c 6.016, α 90.0, β 90.0, γ 120.0
Tb 3a 0.000 0.000 0.508
Hf 9b 0.714 0.857 0.002
F 18c 0.961 0.709 0.106
F 9b 0.221 0.779 0.186
F 9b 0.073 0.927 0.786
F 9b 0.078 0.922 0.249
Tb has 9 F at 2.26–2.37 Å; Hf has 7 F at 1.97–2.13 Å.

The lowest of them:
P-1; a 5.458, b 8.026, c 8.122, α 111.5, β 99.2, γ 97.9
Tb 2i 0.543 0.280 0.042
Tb 2i 0.251 0.601 0.390
Hf 2i 0.055 0.055 0.300
F 2i 0.609 0.823 0.516
F 2i 0.087 0.531 0.828
F 2i 0.185 0.157 0.129
F 2i 0.713 0.091 0.162
F 2i 0.389 0.546 0.131
F 2i 0.736 0.130 0.819
F 2i 0.870 0.112 0.520
F 2i 0.549 0.415 0.350
F 2i 0.044 0.341 0.421
F 2i 0.202 0.187 0.808
Tb has 8 F at 2.17–2.39 Å; Hf has 8 F at 2.03–2.33 Å.

The lowest of them:
P-1; a 5.619, b 8.108, c 8.295, α 111.0, β 100.2, γ 97.6
Pr 2i 0.532 0.268 0.034
Pr 2i 0.247 0.602 0.384
Hf 2i 0.060 0.053 0.306
F 2i 0.617 0.821 0.511
F 2i 0.088 0.549 0.839
F 2i 0.180 0.150 0.136
F 2i 0.715 0.074 0.159
F 2i 0.393 0.545 0.128
F 2i 0.724 0.125 0.799
F 2i 0.863 0.101 0.509
F 2i 0.551 0.411 0.348
F 2i 0.040 0.334 0.418
F 2i 0.175 0.193 0.804
Pr has 8 or 9 F at 2.24–2.68 Å; Hf has 8 F at 2.01–2.32 Å.

The lowest states of the two searches for TbPrF6, in the potential:
group  atoms  Å³/atom  meV/atom
Pmn21     32    12.78       0.0
P21       32    12.76       0.4
P21       32    12.76       0.4
P21/m     16    12.77       0.8
P21/m     16    12.77       0.8
P21/c     32    12.75       0.8
Cm        32    12.77       1.1
Cm        32    12.77       1.1
Pm        32    12.78       1.2
P1        32    12.77       1.2
P1        32    12.77       1.2
Cm        32    12.77       1.3

The lowest of them:
Pmn21; a 7.031, b 13.259, c 4.386, α 90.0, β 90.0, γ 90.0
Tb 2a 0.500 0.944 0.945
Tb 2a 0.500 0.186 0.566
Pr 2a 0.000 0.303 0.052
Pr 2a 0.500 0.439 0.925
F 4b 0.682 0.286 0.884
F 4b 0.814 0.958 0.127
F 4b 0.186 0.201 0.395
F 2a 0.500 0.357 0.414
F 2a 0.000 0.888 0.591
F 2a 0.000 0.126 0.926
F 4b 0.817 0.457 0.084
F 2a 0.000 0.382 0.559
Tb has 9 F at 2.30–2.50 Å; Pr has 9 F at 2.35–2.49 Å.

The lowest states of the two searches for TbPrHfF10, in the potential:
group  atoms  Å³/atom  meV/atom
P1        26    12.65       0.0
P1        26    12.65       0.0
P-1       26    12.62       0.3
P-1       26    12.62       0.3
P-1       26    12.71       1.2
P-1       26    12.71       1.2
P1        26    12.67       2.5
P1        26    12.67       2.5
P1        26    12.77       6.2
P1        26    12.77       6.2
P-1       26    12.75       6.2
P-1       26    12.75       6.2

The lowest of them:
P1; a 5.544, b 8.055, c 8.209, α 111.2, β 99.8, γ 97.8
Tb 0.460 0.943 0.740
Tb 0.671 0.077 0.311
Pr 0.744 0.622 0.386
Pr 0.962 0.739 0.967
Hf 0.264 0.396 0.644
Hf 0.150 0.288 0.037
F 0.817 0.161 0.859
F 0.302 0.893 0.191
F 0.379 0.503 0.475
F 0.917 0.424 0.506
F 0.599 0.903 0.487
F 0.942 0.480 0.146
F 0.481 0.224 0.528
F 0.072 0.440 0.852
F 0.750 0.759 0.701
F 0.493 0.264 0.188
F 0.017 0.196 0.211
F 0.252 0.680 0.767
F 0.651 0.934 0.003
F 0.169 0.006 0.928
F 0.590 0.516 0.831
F 0.396 0.533 0.142
F 0.021 0.151 0.530
F 0.340 0.228 0.824
F 0.125 0.812 0.524
F 0.817 0.812 0.228
Tb has 8 F at 2.17–2.43 Å; Pr has 8 F at 2.24–2.47 Å; Hf has 8 F at 2.02–2.36 Å.

The lowest states of the two searches for TbPrHf4F22, in the potential:
group  atoms  Å³/atom  meV/atom
P-1       56    14.69       0.0
P-1       56    14.70       0.0
C2/m      56    14.70       0.4
I222      28    14.69       0.9
I222      28    14.69       0.9
P-1       56    13.83       3.3
P-1       56    13.85       3.5
P-1       56    13.88       4.3
P1        28    13.84       5.0
P1        28    13.83       5.0
P1        56    14.37       9.5
P1        56    14.12      12.4

The lowest of them:
P-1; a 7.702, b 8.268, c 14.646, α 94.0, β 90.0, γ 117.7
Tb 2i 0.124 0.249 0.376
Pr 2i 0.374 0.748 0.125
Hf 2i 0.525 0.317 0.163
Hf 2i 0.975 0.680 0.343
Hf 2i 0.545 0.817 0.411
Hf 2i 0.044 0.822 0.907
F 2i 0.375 0.294 0.280
F 2i 0.112 0.705 0.224
F 2i 0.993 0.444 0.356
F 2i 0.797 0.053 0.399
F 2i 0.516 0.554 0.149
F 2i 0.336 0.209 0.471
F 2i 0.747 0.491 0.255
F 1f 0.500 0.000 0.500
F 2i 0.739 0.219 0.608
F 2i 0.729 0.716 0.361
F 2i 0.769 0.277 0.142
F 2i 0.420 0.045 0.167
F 2i 0.077 0.954 0.342
F 2i 0.940 0.678 0.480
F 2i 0.515 0.823 0.276
F 2i 0.989 0.180 0.230
F 2i 0.628 0.457 0.588
F 2i 0.289 0.059 0.894
F 2i 0.834 0.200 0.975
F 1a 0.000 0.000 0.000
F 2i 0.239 0.217 0.112
F 2i 0.442 0.680 0.974
F 2i 0.122 0.450 0.087
Tb has 8 F at 2.28–2.31 Å; Pr has 8 F at 2.34–2.38 Å; Hf has 7 F at 2.01–2.08 Å.
